# The removal of an element for F1-1: Mg5Sn4O2F14

Its self-consistent runs, the preliminary ones and those for corrections included. Energies and band edges depend on the cutoff and k-points, and different programs and functionals share no zero
| Program | Functional | Cutoff (eV) | Cell | Å³/atom | k-points | Energy (eV) | Pressure (GPa) | Largest force (eV/Å) |
| --- | --- | --- | --- | --- | --- | --- | --- | --- |
| VASP | r2scan+rvv10 (spin) | 500 | Sn8O4F28 | 15.985 | 7 | −384.25286 |  | 0.1981 |
| VASP | r2scan+rvv10 | 600 | Sn8O4F28 | 15.393 | 7 | −384.19652 | 0.017 | 0.0072 |
| VASP | r2scan+rvv10 (spin) | 500 | Sn8O4F28 | 17.109 | 6 | −329.80352 |  | 4.1335 |
| VASP | r2scan+rvv10 | 600 | Sn8O4F28 | 14.992 | 19 | −384.17706 | 0.009 | 0.0115 |
| VASP | r2scan+rvv10 (spin) | 500 | O8 | 12.975 | 12 | −45.84282 |  | 0.6843 |
| VASP | r2scan+rvv10 (spin) | 600 | O8 | 16.454 | 12 | −46.56325 | 0.070 | 0.0352 |
| VASP | r2scan+rvv10 (spin) | 600 | O8 | 16.393 | 9 | −46.56359 | 0.007 | 0.0042 |
| VASP | r2scan+rvv10 | 500 | O8 | 16.393 | 9 | −40.87265 |  | 0.2181 |
| VASP | r2scan+rvv10 (spin) | 500 | O8 | 16.393 | 9 | −46.54343 |  | 0.1065 |
| VASP | r2scan+rvv10 (spin) | 500 | O8 | 16.393 | 9 | −46.54144 |  | 0.0978 |
| VASP | r2scan+rvv10 (spin) | 500 | O16 | 16.393 | 9 | −93.06973 |  | 0.0946 |
| VASP | r2scan+rvv10 (spin) | 500 | O16 | 16.393 | 10 | −93.08538 |  | 0.0902 |
| VASP | r2scan+rvv10 (spin) | 600 | O8 | 16.393 | 26 | −46.56325 | −0.108 | 0.0045 |
| VASP | r2scan+rvv10 (spin) | 500 | O8 | 12.975 | 24 | −45.84319 |  | 0.6848 |
| VASP | r2scan+rvv10 (spin) | 500 | O8 | 12.975 | 24 | −46.15198 |  | 0.6853 |
| VASP | r2scan+rvv10 (spin) | 500 | O16 | 12.975 | 22 | −92.15458 |  | 0.7489 |
| VASP | r2scan+rvv10 (spin) | 500 | Sn1F4 | 13.964 | 12 | −48.78320 |  | 0.0915 |
| VASP | r2scan+rvv10 | 600 | Sn1F4 | 12.741 | 12 | −48.84152 | 0.053 | 0.0198 |
| VASP | r2scan+rvv10 | 600 | Sn1F4 | 12.693 | 12 | −48.84035 | −0.008 | 0.0013 |
| VASP | r2scan+rvv10 | 600 | Sn1F4 | 12.693 | 38 | −48.84144 | 0.071 | 0.0024 |
| VASP | r2scan+rvv10 (spin) | 500 | Sn2O4 | 12.091 | 15 | −83.33456 |  | 0.0493 |
| VASP | r2scan+rvv10 | 600 | Sn2O4 | 12.034 | 12 | −83.33603 | −0.226 | 0.0032 |
| VASP | r2scan+rvv10 | 600 | Sn2O4 | 12.034 | 42 | −83.34061 | −0.148 | 0.0051 |
| VASP | r2scan+rvv10 (spin) | 500 | Sn8O4F28 | 15.309 | 7 | −384.36379 |  | 0.8127 |
| VASP | r2scan+rvv10 (spin) | 600 | Sn8O4F28 | 13.553 | 7 | −385.33485 | 0.027 | 0.0284 |
| VASP | r2scan+rvv10 (spin) | 600 | Sn8O4F28 | 13.564 | 7 | −385.33563 | 0.004 | 0.0194 |
| VASP | r2scan+rvv10 (spin) | 500 | Sn8O4F28 | 14.992 | 7 | −384.24929 |  | 0.0429 |
| VASP | r2scan+rvv10 | 600 | Sn8O4F28 | 15.486 | 6 | −384.19517 | 0.027 | 0.0255 |
| VASP | r2scan+rvv10 | 600 | Sn8O4F28 | 14.992 | 13 | −384.17679 | 0.355 | 0.0114 |
